# Charges and bonding: Tb2H5Cl, polymorph S6

Calculated with VASP (r²SCAN+rVV10, r²SCAN and HSE06).

The nominal charges in Tb2H5Cl are Tb +3, H -1 and Cl -1.

Charges and bonding of Tb2H5Cl in polymorph S6
Structure: S6 (P1), 64 atoms
4f electrons kept in the core: Tb
Method: Bader basins of the density in r²SCAN with rVV10, by critic2

Bader charges (e) and basin volumes (Å³), as each element's mean (± is the change with lighter settings and to HSE06, and at least 0.01)
Tb: +1.84 ± 0.03, nominal charge +3, volume 15.1, sites from +1.83 to +1.86
H: -0.60 ± 0.01, nominal charge -1, volume 7.6, sites from -0.61 to -0.59
Cl: -0.68 ± 0.01, nominal charge -1, volume 28.4
Nominal charges are assumed with the formula, for every polymorph alike, and need not be this structure's oxidation states

Hirshfeld charges (e), as each element's mean
Tb +0.43, H -0.15, Cl -0.09

Least density on the line between neighbours (e/Å³), as a mean, with their mean distance and the ELF there
Tb–Cl: 0.26 at 2.77 Å, ELF 0.18
Tb–H: 0.25 at 2.27 Å, ELF 0.24

Range of the smooth density's electrostatic energy at the nuclei, among each element's sites (eV; not core levels: no exchange, correlation or one-centre terms)
Tb 0.09, H 0.37, Cl 0.05

Wall time and hardware
Rough PBE steps, only to start the orbitals (for the charges; the 2 starts that it took to settle the electrons), in VASP at 600 eV, 64 atoms of S6 (P1), 25 k-points, 178 bands: 1047 s on 16 CPU cores (AMD EPYC)
r²SCAN+rVV10, self-consistent (for the charges; the 2 passes that it took to settle the electrons), in VASP at 600 eV, 64 atoms of S6 (P1), 25 k-points, 178 bands: 9056 s on 16 CPU cores (AMD EPYC)
r²SCAN+rVV10, ELF of converged orbitals (for the charges), in VASP at 600 eV, 64 atoms of S6 (P1), 25 k-points, 180 bands: 17 s on 16 CPU cores (AMD EPYC)
Rough PBE steps, only to start the orbitals (for the charges' error bars; the 3 starts that it took to settle the electrons), in VASP at 500 eV, 64 atoms of S6 (P1), 5 k-points, 178 bands: 571 s on 16 CPU cores (AMD EPYC)
r²SCAN, self-consistent (for the charges' error bars; the 4 passes that it took to settle the electrons), in VASP at 500 eV, 64 atoms of S6 (P1), 5 k-points, 178 bands: 5579 s on 16 CPU cores (AMD EPYC)
HSE06, self-consistent from converged r²SCAN orbitals (for the charges' error bars), in VASP at 500 eV, 64 atoms of S6 (P1), 5 k-points, 160 bands: 4430 s on 16 CPU cores (AMD EPYC)
Bader basins in critic2, 64 atoms of S6 (P1), grid 54×54×960: 10.1 s with 16 CPU threads (AMD EPYC)
Hirshfeld charges in critic2, 64 atoms of S6 (P1), grid 54×54×960: 21.1 s with 16 CPU threads (AMD EPYC)
